# Tests for magnetic moments: Dy5Al2N3F12

The nominal charges in Dy5Al2N3F12 are Dy +3, Al +3, N -3 and F -1.

Our DFT code, spin-polarised r²SCAN+U with U in eV of Dy 2.82 (matched to HSE06), polymorph S2, seeded moments: free atoms (some lines and columns)
Crystal: 44 atoms, lattice volume = 581.357 Å³
Starting moments: Σ|m| = 50 μB on 10 of 44 sites
SCF iter   1: F=-107391.722670 eV  dr2=2.37e4  M=30.395 μB ∫|m|=31.460 μB
SCF iter   2: F=-122284.553520 eV  dr2=7.81e3  M=6.258 μB ∫|m|=8.102 μB
SCF iter  27: F=-129187.500027 eV  dr2=9.42e2  M=14.000 μB ∫|m|=33.112 μB
SCF iter  53: F=-130154.954956 eV  dr2=1.00e-7  M=12.089 μB ∫|m|=31.674 μB
SCF converged after 53 iterations
Magnetization: 12.0891 μB (211.0446 up, 198.9554 down)
Absolute magnetization: 35.6260 μB (∫|ρ↑−ρ↓|, with the PAW one-centre terms)
E sigma→0 (E₀):  -130154.951778 eV

Our DFT code, spin-polarised r²SCAN+U with U in eV of Dy 2.82 (matched to HSE06), polymorph S2, seeded moments: nominal charges (some lines and columns)
Crystal: 44 atoms, lattice volume = 581.357 Å³
Starting moments: Σ|m| = 47.5 μB on 10 of 44 sites
SCF iter   1: dr2=2.28e4  M=27.624 μB ∫|m|=28.613 μB
SCF iter   2: dr2=7.87e3  M=4.568 μB ∫|m|=6.427 μB
SCF iter  12: F=-129784.435544 eV  dr2=4.07e2  M=44.372 μB ∫|m|=45.085 μB
SCF iter  22: F=-130169.804636 eV  dr2=8.56e-7  M=50.000 μB ∫|m|=50.484 μB
SCF converged after 22 iterations
Magnetization: 50.0000 μB (230.0000 up, 180.0000 down)
Absolute magnetization: 50.4564 μB (∫|ρ↑−ρ↓|, with the PAW one-centre terms)
E sigma→0 (E₀):  -130169.804636 eV

Our DFT code, spin-polarised r²SCAN+U with U in eV of Dy 2.82 (matched to HSE06), polymorph S2, seeded moments: last state (some lines and columns)
Crystal: 44 atoms, lattice volume = 581.357 Å³
Starting moments: Σ|m| = 47.18 μB on 10 of 44 sites
SCF iter   1: dr2=2.27e4  M=27.501 μB ∫|m|=28.374 μB
SCF iter   2: dr2=7.64e3  M=7.502 μB ∫|m|=9.859 μB
SCF iter  35: F=-130167.865543 eV  dr2=2.67e0  M=50.000 μB ∫|m|=50.466 μB
SCF iter  69: F=-130169.762920 eV  dr2=1.75e-6  M=50.000 μB ∫|m|=50.487 μB
SCF converged after 69 iterations
Magnetization: 50.0000 μB (230.0000 up, 180.0000 down)
Absolute magnetization: 50.4598 μB (∫|ρ↑−ρ↓|, with the PAW one-centre terms)
E sigma→0 (E₀):  -130169.762920 eV

Our DFT code, spin-polarised r²SCAN+U with U in eV of Dy 2.77 (matched to HSE06), polymorph S21, seeded moments: free atoms (some lines and columns)
Crystal: 44 atoms, lattice volume = 610.531 Å³
Starting moments: Σ|m| = 50 μB on 10 of 44 sites
SCF iter   1: F=-94469.081597 eV  dr2=3.70e4  M=30.703 μB ∫|m|=32.601 μB
SCF iter   2: F=-121596.335849 eV  dr2=8.54e3  M=3.339 μB ∫|m|=5.188 μB
SCF iter  31: F=-124692.917598 eV  dr2=5.48e3  M=11.728 μB ∫|m|=18.430 μB
SCF iter  60: F=-130158.708850 eV  dr2=3.60e-6  M=22.325 μB ∫|m|=37.479 μB
SCF converged after 60 iterations
Magnetization: 22.3249 μB (216.1624 up, 193.8376 down)
Absolute magnetization: 39.9824 μB (∫|ρ↑−ρ↓|, with the PAW one-centre terms)
E sigma→0 (E₀):  -130158.701312 eV

Our DFT code, spin-polarised r²SCAN+U with U in eV of Dy 2.77 (matched to HSE06), polymorph S21, seeded moments: nominal charges (some lines and columns)
Crystal: 44 atoms, lattice volume = 610.531 Å³
Starting moments: Σ|m| = 47.5 μB on 10 of 44 sites
SCF iter   1: dr2=3.69e4  M=30.466 μB ∫|m|=32.360 μB
SCF iter   2: dr2=8.57e3  M=3.371 μB ∫|m|=5.054 μB
SCF iter  15: F=-127685.956248 eV  dr2=2.44e3  M=36.000 μB ∫|m|=37.848 μB
SCF iter  29: F=-130169.467363 eV  dr2=1.72e-8  M=50.000 μB ∫|m|=50.446 μB
SCF converged after 29 iterations
Magnetization: 50.0000 μB (230.0000 up, 180.0000 down)
Absolute magnetization: 50.4185 μB (∫|ρ↑−ρ↓|, with the PAW one-centre terms)
E sigma→0 (E₀):  -130169.467363 eV

Our DFT code, spin-polarised r²SCAN+U with U in eV of Dy 2.77 (matched to HSE06), polymorph S21, seeded moments: last state (some lines and columns)
Crystal: 44 atoms, lattice volume = 610.531 Å³
Starting moments: Σ|m| = 49.14 μB on 10 of 44 sites
SCF iter   1: dr2=3.70e4  M=30.805 μB ∫|m|=32.630 μB
SCF iter   2: dr2=8.55e3  M=3.337 μB ∫|m|=5.191 μB
SCF iter  12: F=-130167.521898 eV  dr2=2.66e0  M=50.000 μB ∫|m|=50.628 μB
SCF iter  22: F=-130169.528569 eV  dr2=3.13e-6  M=50.000 μB ∫|m|=50.445 μB
SCF converged after 22 iterations
Magnetization: 50.0000 μB (230.0000 up, 180.0000 down)
Absolute magnetization: 50.4168 μB (∫|ρ↑−ρ↓|, with the PAW one-centre terms)
E sigma→0 (E₀):  -130169.528569 eV

Our DFT code, spin-polarised r²SCAN+U with U in eV of Dy 2.76 (matched to HSE06), polymorph S3, seeded moments: free atoms (some lines and columns)
Crystal: 44 atoms, lattice volume = 601.151 Å³
Starting moments: Σ|m| = 50 μB on 10 of 44 sites
SCF iter   1: F=-95126.141318 eV  dr2=3.63e4  M=30.543 μB ∫|m|=32.556 μB
SCF iter   2: F=-72675.487932 eV  dr2=5.99e4  M=6.954 μB ∫|m|=7.681 μB
SCF iter  22: F=-128995.710923 eV  dr2=1.16e3  M=33.487 μB ∫|m|=38.029 μB
SCF iter  42: F=-130163.422989 eV  dr2=2.89e-6  M=36.000 μB ∫|m|=41.044 μB
SCF converged after 42 iterations
Magnetization: 36.0000 μB (223.0000 up, 187.0000 down)
Absolute magnetization: 43.3747 μB (∫|ρ↑−ρ↓|, with the PAW one-centre terms)
E sigma→0 (E₀):  -130163.419043 eV

Our DFT code, spin-polarised r²SCAN+U with U in eV of Dy 2.76 (matched to HSE06), polymorph S3, seeded moments: nominal charges (some lines and columns)
Crystal: 44 atoms, lattice volume = 601.151 Å³
Starting moments: Σ|m| = 47.5 μB on 10 of 44 sites
SCF iter   1: dr2=3.63e4  M=30.348 μB ∫|m|=32.254 μB
SCF iter   2: dr2=8.90e3  M=1.608 μB ∫|m|=3.705 μB
SCF iter  18: F=-129714.820346 eV  dr2=4.56e2  M=39.390 μB ∫|m|=43.807 μB
SCF iter  34: F=-130165.692008 eV  dr2=2.36e-7  M=44.000 μB ∫|m|=44.787 μB
SCF converged after 34 iterations
Magnetization: 44.0001 μB (227.0000 up, 183.0000 down)
Absolute magnetization: 46.0725 μB (∫|ρ↑−ρ↓|, with the PAW one-centre terms)
E sigma→0 (E₀):  -130165.692002 eV

Our DFT code, spin-polarised r²SCAN+U with U in eV of Dy 2.76 (matched to HSE06), polymorph S3, seeded moments: last state (some lines and columns)
Crystal: 44 atoms, lattice volume = 601.151 Å³
Starting moments: Σ|m| = 49.14 μB on 10 of 44 sites
SCF iter   1: dr2=3.63e4  M=30.542 μB ∫|m|=32.465 μB
SCF iter   2: dr2=5.95e4  M=7.001 μB ∫|m|=7.694 μB
SCF iter  17: F=-130167.856781 eV  dr2=3.51e0  M=50.000 μB ∫|m|=50.475 μB
SCF iter  32: F=-130169.723056 eV  dr2=4.08e-6  M=50.000 μB ∫|m|=50.482 μB
SCF converged after 32 iterations
Magnetization: 50.0000 μB (230.0000 up, 180.0000 down)
Absolute magnetization: 50.4542 μB (∫|ρ↑−ρ↓|, with the PAW one-centre terms)
E sigma→0 (E₀):  -130169.723056 eV

Our DFT code, spin-polarised r²SCAN+U with U in eV of Dy 2.77 (matched to HSE06), polymorph S4, seeded moments: free atoms (some lines and columns)
Crystal: 44 atoms, lattice volume = 576.767 Å³
Starting moments: Σ|m| = 50 μB on 10 of 44 sites
SCF iter   1: F=-103729.544232 eV  dr2=2.74e4  M=33.251 μB ∫|m|=34.409 μB
SCF iter   2: F=-121723.627301 eV  dr2=8.36e3  M=3.521 μB ∫|m|=5.323 μB
SCF iter  20: F=-124144.284182 eV  dr2=6.02e3  M=5.484 μB ∫|m|=8.484 μB
SCF iter  38: F=-130162.886496 eV  dr2=4.77e-7  M=26.045 μB ∫|m|=43.028 μB
SCF converged after 38 iterations
Magnetization: 26.0453 μB (218.0227 up, 191.9773 down)
Absolute magnetization: 44.2758 μB (∫|ρ↑−ρ↓|, with the PAW one-centre terms)
E sigma→0 (E₀):  -130162.882452 eV

Our DFT code, spin-polarised r²SCAN+U with U in eV of Dy 2.77 (matched to HSE06), polymorph S4, seeded moments: nominal charges (some lines and columns)
Crystal: 44 atoms, lattice volume = 576.767 Å³
Starting moments: Σ|m| = 47.5 μB on 10 of 44 sites
SCF iter   1: dr2=2.53e4  M=25.920 μB ∫|m|=27.733 μB
SCF iter   2: dr2=7.40e3  M=9.323 μB ∫|m|=11.711 μB
SCF iter  16: F=-127667.256624 eV  dr2=2.36e3  M=36.000 μB ∫|m|=37.983 μB
SCF iter  30: F=-130169.727083 eV  dr2=5.28e-8  M=40.000 μB ∫|m|=50.487 μB
SCF converged after 30 iterations
Magnetization: 40.0000 μB (225.0000 up, 185.0000 down)
Absolute magnetization: 50.4610 μB (∫|ρ↑−ρ↓|, with the PAW one-centre terms)
E sigma→0 (E₀):  -130169.727083 eV

Our DFT code, spin-polarised r²SCAN+U with U in eV of Dy 2.77 (matched to HSE06), polymorph S4, seeded moments: last state (some lines and columns)
Crystal: 44 atoms, lattice volume = 576.767 Å³
Starting moments: Σ|m| = 49.15 μB on 10 of 44 sites
SCF iter   1: dr2=2.53e4  M=25.970 μB ∫|m|=27.889 μB
SCF iter   2: dr2=7.14e3  M=13.779 μB ∫|m|=15.939 μB
SCF iter  11: F=-128761.047030 eV  dr2=1.34e3  M=42.980 μB ∫|m|=43.584 μB
SCF iter  20: F=-130169.699130 eV  dr2=3.36e-8  M=50.000 μB ∫|m|=50.502 μB
SCF converged after 20 iterations
Magnetization: 50.0000 μB (230.0000 up, 180.0000 down)
Absolute magnetization: 50.4754 μB (∫|ρ↑−ρ↓|, with the PAW one-centre terms)
E sigma→0 (E₀):  -130169.699130 eV

Our DFT code, spin-polarised r²SCAN+U with U in eV of Dy 2.77 (matched to HSE06), polymorph S5, seeded moments: free atoms (some lines and columns)
Crystal: 44 atoms, lattice volume = 587.209 Å³
Starting moments: Σ|m| = 50 μB on 10 of 44 sites
SCF iter   1: F=-98895.883937 eV  dr2=3.24e4  M=32.351 μB ∫|m|=33.656 μB
SCF iter   2: F=-121658.044756 eV  dr2=8.40e3  M=3.642 μB ∫|m|=5.494 μB
SCF iter  19: F=-127823.747731 eV  dr2=2.26e3  M=36.000 μB ∫|m|=36.279 μB
SCF iter  37: F=-130163.375750 eV  dr2=1.05e-7  M=18.000 μB ∫|m|=41.102 μB
SCF converged after 37 iterations
Magnetization: 18.0000 μB (214.0000 up, 196.0000 down)
Absolute magnetization: 43.4416 μB (∫|ρ↑−ρ↓|, with the PAW one-centre terms)
E sigma→0 (E₀):  -130163.375750 eV

Our DFT code, spin-polarised r²SCAN+U with U in eV of Dy 2.77 (matched to HSE06), polymorph S5, seeded moments: nominal charges (some lines and columns)
Crystal: 44 atoms, lattice volume = 587.209 Å³
Starting moments: Σ|m| = 47.5 μB on 10 of 44 sites
SCF iter   1: dr2=3.22e4  M=31.563 μB ∫|m|=32.841 μB
SCF iter   2: dr2=8.41e3  M=3.534 μB ∫|m|=5.325 μB
SCF iter  21: F=-129635.578914 eV  dr2=5.07e2  M=22.000 μB ∫|m|=40.752 μB
SCF iter  41: F=-130163.423898 eV  dr2=2.20e-8  M=18.000 μB ∫|m|=41.071 μB
SCF converged after 41 iterations
Magnetization: 18.0000 μB (214.0000 up, 196.0000 down)
Absolute magnetization: 43.4348 μB (∫|ρ↑−ρ↓|, with the PAW one-centre terms)
E sigma→0 (E₀):  -130163.423898 eV

Our DFT code, spin-polarised r²SCAN+U with U in eV of Dy 2.77 (matched to HSE06), polymorph S5, seeded moments: last state (some lines and columns)
Crystal: 44 atoms, lattice volume = 587.209 Å³
Starting moments: Σ|m| = 49.15 μB on 10 of 44 sites
SCF iter   1: dr2=3.23e4  M=31.934 μB ∫|m|=33.277 μB
SCF iter   2: dr2=8.42e3  M=3.609 μB ∫|m|=5.411 μB
SCF iter  12: F=-130169.409851 eV  dr2=7.51e-1  M=50.000 μB ∫|m|=50.529 μB
SCF iter  22: F=-130169.705371 eV  dr2=2.62e-6  M=50.000 μB ∫|m|=50.481 μB
SCF converged after 22 iterations
Magnetization: 50.0000 μB (230.0000 up, 180.0000 down)
Absolute magnetization: 50.4539 μB (∫|ρ↑−ρ↓|, with the PAW one-centre terms)
E sigma→0 (E₀):  -130169.705371 eV

Our DFT code, spin-polarised r²SCAN+U with U in eV of Dy 2.77 (matched to HSE06), polymorph S6, seeded moments: free atoms (some lines and columns)
Crystal: 44 atoms, lattice volume = 586.180 Å³
Starting moments: Σ|m| = 50 μB on 10 of 44 sites
SCF iter   1: F=-107037.005139 eV  dr2=2.40e4  M=26.471 μB ∫|m|=27.688 μB
SCF iter   2: F=-121135.450226 eV  dr2=8.98e3  M=7.699 μB ∫|m|=9.670 μB
SCF iter  39: F=-120914.678336 eV  dr2=9.30e3  M=10.607 μB ∫|m|=13.235 μB
SCF iter  77: F=-130156.518512 eV  dr2=4.35e-6  M=20.016 μB ∫|m|=33.379 μB
SCF converged after 77 iterations
Magnetization: 20.0157 μB (215.0079 up, 194.9921 down)
Absolute magnetization: 37.0002 μB (∫|ρ↑−ρ↓|, with the PAW one-centre terms)
E sigma→0 (E₀):  -130156.516813 eV

Our DFT code, spin-polarised r²SCAN+U with U in eV of Dy 2.77 (matched to HSE06), polymorph S6, seeded moments: nominal charges (some lines and columns)
Crystal: 44 atoms, lattice volume = 586.180 Å³
Starting moments: Σ|m| = 47.5 μB on 10 of 44 sites
SCF iter   1: dr2=2.36e4  M=27.339 μB ∫|m|=28.558 μB
SCF iter   2: dr2=7.69e3  M=8.005 μB ∫|m|=10.337 μB
SCF iter  13: F=-130122.089482 eV  dr2=5.81e1  M=50.000 μB ∫|m|=50.270 μB
SCF iter  24: F=-130169.696775 eV  dr2=3.48e-7  M=50.000 μB ∫|m|=50.492 μB
SCF converged after 24 iterations
Magnetization: 50.0000 μB (230.0000 up, 180.0000 down)
Absolute magnetization: 50.4654 μB (∫|ρ↑−ρ↓|, with the PAW one-centre terms)
E sigma→0 (E₀):  -130169.696775 eV

Our DFT code, spin-polarised r²SCAN+U with U in eV of Dy 2.77 (matched to HSE06), polymorph S6, seeded moments: last state (some lines and columns)
Crystal: 44 atoms, lattice volume = 586.180 Å³
Starting moments: Σ|m| = 49.15 μB on 10 of 44 sites
SCF iter   1: dr2=2.37e4  M=27.979 μB ∫|m|=29.057 μB
SCF iter   2: dr2=7.76e3  M=6.588 μB ∫|m|=8.888 μB
SCF iter   9: dr2=7.06e1  M=50.000 μB ∫|m|=50.875 μB
SCF iter  16: F=-130169.652780 eV  dr2=2.67e-6  M=50.000 μB ∫|m|=50.497 μB
SCF converged after 16 iterations
Magnetization: 50.0000 μB (230.0000 up, 180.0000 down)
Absolute magnetization: 50.4701 μB (∫|ρ↑−ρ↓|, with the PAW one-centre terms)
E sigma→0 (E₀):  -130169.652780 eV

Our DFT code, spin-polarised r²SCAN+U with U in eV of Dy 2.76 (matched to HSE06), polymorph S61, seeded moments: free atoms (some lines and columns)
Crystal: 44 atoms, lattice volume = 612.287 Å³
Starting moments: Σ|m| = 50 μB on 10 of 44 sites
SCF iter   1: F=-92240.764654 eV  dr2=3.93e4  M=30.628 μB ∫|m|=32.367 μB
SCF iter   2: F=-121349.462528 eV  dr2=8.89e3  M=1.382 μB ∫|m|=3.578 μB
SCF iter  20: F=-70923.551002 eV  dr2=7.00e4  M=11.303 μB ∫|m|=13.087 μB
SCF iter  38: F=-130165.999866 eV  dr2=4.54e-6  M=26.000 μB ∫|m|=46.856 μB
SCF converged after 38 iterations
Magnetization: 26.0000 μB (218.0000 up, 192.0000 down)
Absolute magnetization: 47.4100 μB (∫|ρ↑−ρ↓|, with the PAW one-centre terms)
E sigma→0 (E₀):  -130165.992903 eV

Our DFT code, spin-polarised r²SCAN+U with U in eV of Dy 2.76 (matched to HSE06), polymorph S61, seeded moments: nominal charges (some lines and columns)
Crystal: 44 atoms, lattice volume = 612.287 Å³
Starting moments: Σ|m| = 47.5 μB on 10 of 44 sites
SCF iter   1: dr2=3.92e4  M=30.479 μB ∫|m|=32.059 μB
SCF iter   2: dr2=8.90e3  M=1.260 μB ∫|m|=3.457 μB
SCF iter  14: F=-130168.895641 eV  dr2=5.08e-3  M=50.000 μB ∫|m|=50.535 μB
SCF iter  27: F=-130169.438378 eV  dr2=1.42e-7  M=50.000 μB ∫|m|=50.475 μB
SCF converged after 27 iterations
Magnetization: 50.0000 μB (230.0000 up, 180.0000 down)
Absolute magnetization: 50.4470 μB (∫|ρ↑−ρ↓|, with the PAW one-centre terms)
E sigma→0 (E₀):  -130169.438378 eV

Our DFT code, spin-polarised r²SCAN+U with U in eV of Dy 2.76 (matched to HSE06), polymorph S61, seeded moments: last state (some lines and columns)
Crystal: 44 atoms, lattice volume = 612.287 Å³
Starting moments: Σ|m| = 49.15 μB on 10 of 44 sites
SCF iter   1: dr2=3.92e4  M=30.562 μB ∫|m|=32.274 μB
SCF iter   2: dr2=8.88e3  M=1.465 μB ∫|m|=3.617 μB
SCF iter  19: F=-129380.826151 eV  dr2=8.21e2  M=31.921 μB ∫|m|=42.331 μB
SCF iter  36: F=-130167.767104 eV  dr2=3.30e-8  M=38.000 μB ∫|m|=48.670 μB
SCF converged after 36 iterations
Magnetization: 38.0000 μB (224.0000 up, 186.0000 down)
Absolute magnetization: 48.9289 μB (∫|ρ↑−ρ↓|, with the PAW one-centre terms)
E sigma→0 (E₀):  -130167.767104 eV

Our DFT code, spin-polarised r²SCAN+U with U in eV of Dy 2.79 (matched to HSE06), polymorph S7, seeded moments: free atoms (some lines and columns)
Crystal: 22 atoms, lattice volume = 293.258 Å³
Starting moments: Σ|m| = 25 μB on 5 of 22 sites
SCF iter   1: F=-62503.222881 eV  dr2=2.71e3  M=1.953 μB ∫|m|=3.107 μB
SCF iter   2: F=-62221.550679 eV  dr2=2.73e3  M=23.618 μB ∫|m|=23.874 μB
SCF iter  30: F=-64675.847700 eV  dr2=3.92e2  M=25.000 μB ∫|m|=25.123 μB
SCF iter  58: F=-65077.836633 eV  dr2=7.80e-7  M=11.000 μB ∫|m|=13.848 μB
SCF converged after 58 iterations
Magnetization: 11.0000 μB (108.0000 up, 97.0000 down)
Absolute magnetization: 17.0101 μB (∫|ρ↑−ρ↓|, with the PAW one-centre terms)
E sigma→0 (E₀):  -65077.836633 eV

Our DFT code, spin-polarised r²SCAN+U with U in eV of Dy 2.79 (matched to HSE06), polymorph S7, seeded moments: nominal charges (some lines and columns)
Crystal: 22 atoms, lattice volume = 293.258 Å³
Starting moments: Σ|m| = 23.75 μB on 5 of 22 sites
SCF iter   1: dr2=2.70e3  M=1.984 μB ∫|m|=3.109 μB
SCF iter   2: dr2=2.94e3  M=20.653 μB ∫|m|=20.971 μB
SCF iter  12: F=-65084.697768 eV  dr2=1.87e-3  M=25.000 μB ∫|m|=25.245 μB
SCF iter  22: F=-65084.829136 eV  dr2=2.09e-8  M=25.000 μB ∫|m|=25.229 μB
SCF converged after 22 iterations
Magnetization: 25.0000 μB (115.0000 up, 90.0000 down)
Absolute magnetization: 25.2146 μB (∫|ρ↑−ρ↓|, with the PAW one-centre terms)
E sigma→0 (E₀):  -65084.829136 eV

Our DFT code, spin-polarised r²SCAN+U with U in eV of Dy 2.79 (matched to HSE06), polymorph S7, seeded moments: last state (some lines and columns)
Crystal: 22 atoms, lattice volume = 293.258 Å³
Starting moments: Σ|m| = 24.56 μB on 5 of 22 sites
SCF iter   1: dr2=2.70e3  M=2.128 μB ∫|m|=3.259 μB
SCF iter   2: dr2=2.91e3  M=21.136 μB ∫|m|=21.438 μB
SCF iter  15: F=-65084.788969 eV  dr2=4.43e-2  M=25.000 μB ∫|m|=25.248 μB
SCF iter  28: F=-65084.828535 eV  dr2=1.43e-6  M=25.000 μB ∫|m|=25.230 μB
SCF converged after 28 iterations
Magnetization: 25.0000 μB (115.0000 up, 90.0000 down)
Absolute magnetization: 25.2159 μB (∫|ρ↑−ρ↓|, with the PAW one-centre terms)
E sigma→0 (E₀):  -65084.828535 eV

Our DFT code, spin-polarised r²SCAN+U with U in eV of Dy 2.77 (matched to HSE06), polymorph S8, seeded moments: free atoms (some lines and columns)
Crystal: 44 atoms, lattice volume = 575.957 Å³
Starting moments: Σ|m| = 50 μB on 10 of 44 sites
SCF iter   1: F=-105529.929856 eV  dr2=2.55e4  M=33.487 μB ∫|m|=34.603 μB
SCF iter   2: F=-121765.433270 eV  dr2=8.30e3  M=3.328 μB ∫|m|=5.294 μB
SCF iter  23: F=-128478.560479 eV  dr2=1.69e3  M=-1.425 μB ∫|m|=29.724 μB
SCF iter  44: F=-130158.781068 eV  dr2=5.88e-8  M=2.000 μB ∫|m|=33.467 μB
SCF converged after 44 iterations
Magnetization: 2.0000 μB (206.0000 up, 204.0000 down)
Absolute magnetization: 37.8098 μB (∫|ρ↑−ρ↓|, with the PAW one-centre terms)
E sigma→0 (E₀):  -130158.781068 eV

Our DFT code, spin-polarised r²SCAN+U with U in eV of Dy 2.77 (matched to HSE06), polymorph S8, seeded moments: nominal charges (some lines and columns)
Crystal: 44 atoms, lattice volume = 575.957 Å³
Starting moments: Σ|m| = 47.5 μB on 10 of 44 sites
SCF iter   1: dr2=2.32e4  M=25.101 μB ∫|m|=26.571 μB
SCF iter   2: dr2=7.40e3  M=8.414 μB ∫|m|=10.620 μB
SCF iter  11: F=-130159.726150 eV  dr2=1.60e1  M=50.000 μB ∫|m|=50.905 μB
SCF iter  20: F=-130169.688257 eV  dr2=3.38e-8  M=50.000 μB ∫|m|=50.486 μB
SCF converged after 20 iterations
Magnetization: 50.0000 μB (230.0000 up, 180.0000 down)
Absolute magnetization: 50.4591 μB (∫|ρ↑−ρ↓|, with the PAW one-centre terms)
E sigma→0 (E₀):  -130169.688257 eV

Our DFT code, spin-polarised r²SCAN+U with U in eV of Dy 2.77 (matched to HSE06), polymorph S8, seeded moments: last state (some lines and columns)
Crystal: 44 atoms, lattice volume = 575.957 Å³
Starting moments: Σ|m| = 49.16 μB on 10 of 44 sites
SCF iter   1: dr2=2.32e4  M=25.632 μB ∫|m|=26.951 μB
SCF iter   2: dr2=7.37e3  M=8.900 μB ∫|m|=11.303 μB
SCF iter  18: F=-130168.998504 eV  dr2=1.42e0  M=50.000 μB ∫|m|=50.484 μB
SCF iter  34: F=-130169.687928 eV  dr2=2.28e-6  M=50.000 μB ∫|m|=50.487 μB
SCF converged after 34 iterations
Magnetization: 50.0000 μB (230.0000 up, 180.0000 down)
Absolute magnetization: 50.4594 μB (∫|ρ↑−ρ↓|, with the PAW one-centre terms)
E sigma→0 (E₀):  -130169.687928 eV
